# A search for the whole electrode reaction for F1-1: Na15TaVSbO15

Its self-consistent runs, the preliminary ones and those for corrections included. Energies and band edges depend on the cutoff and k-points, and different programs and functionals share no zero
| Program | Functional | Cutoff (eV) | Cell | Å³/atom | k-points | Energy (eV) | Pressure (GPa) | Largest force (eV/Å) |
| --- | --- | --- | --- | --- | --- | --- | --- | --- |
| VASP | r2scan+rvv10 (spin) | 500 | Na2O1 | 13.767 | 10 | −16.54426 |  | 0.0000 |
| VASP | r2scan+rvv10 | 600 | Na2O1 | 13.576 | 8 | −16.54384 | −0.016 | 0.0000 |
| VASP | r2scan+rvv10 | 600 | Na2O1 | 13.576 | 29 | −16.54560 | 0.182 | 0.0000 |
| VASP | r2scan+rvv10 (spin) | 500 | Na10Sb2O10 | 13.787 | 8 | −179.69663 |  | 0.0956 |
| VASP | r2scan+rvv10 | 600 | Na10Sb2O10 | 13.542 | 6 | −179.70047 | 0.100 | 0.0155 |
| VASP | r2scan+rvv10 | 600 | Na10Sb2O10 | 13.542 | 22 | −179.70322 | 0.138 | 0.0232 |
| VASP | r2scan+rvv10 (spin) | 500 | Na12Ta4O16 | 12.094 | 8 | −416.73594 |  | 0.1168 |
| VASP | r2scan+rvv10 | 600 | Na12Ta4O16 | 11.899 | 6 | −416.77790 | −0.014 | 0.0225 |
| VASP | r2scan+rvv10 | 600 | Na12Ta4O16 | 11.899 | 24 | −416.77931 | −0.016 | 0.0216 |
| VASP | r2scan+rvv10 (spin) | 500 | Na20V4O20 | 14.091 | 5 | −337.13320 |  | 0.4589 |
| VASP | r2scan+rvv10 | 600 | Na20V4O20 | 13.364 | 4 | −337.52496 | 0.076 | 0.0226 |
| VASP | r2scan+rvv10 | 600 | Na20V4O20 | 13.364 | 15 | −337.52640 | 0.158 | 0.0213 |
| VASP | r2scan+rvv10 (spin) | 500 | Na15Li1 | 36.665 | 6 | −53.13489 |  | 0.0160 |
| VASP | r2scan+rvv10 | 600 | Na15Li1 | 36.062 | 6 | −53.17689 | 0.000 | 0.0061 |
| VASP | r2scan+rvv10 | 600 | Na15Li1 | 36.062 | 18 | −53.06638 | 0.036 | 0.0107 |
| VASP | r2scan+rvv10 (spin) | 500 | Li2O1 | 7.961 | 16 | −19.90133 |  | 0.0000 |
| VASP | r2scan+rvv10 | 600 | Li2O1 | 7.968 | 10 | −19.90801 | 0.002 | 0.0000 |
| VASP | r2scan+rvv10 | 600 | Li2O1 | 7.968 | 35 | −19.90823 | 0.003 | 0.0000 |
| VASP | r2scan+rvv10 (spin) | 500 | Li6Sb2 | 19.622 | 8 | −80.78822 |  | 0.0083 |
| VASP | r2scan+rvv10 | 600 | Li6Sb2 | 19.626 | 8 | −80.82006 | −0.002 | 0.0026 |
| VASP | r2scan+rvv10 | 600 | Li6Sb2 | 19.626 | 24 | −80.86801 | −0.195 | 0.0036 |
| VASP | r2scan+rvv10 (spin) | 500 | Ta2V4 | 14.876 | 8 | −165.28641 |  | 0.0000 |
| VASP | r2scan+rvv10 (spin) | 600 | Ta2V4 | 14.813 | 10 | −165.37999 | 0.058 | 0.0000 |
| VASP | r2scan+rvv10 (spin) | 600 | Ta2V4 | 14.820 | 10 | −165.37960 | −0.022 | 0.0000 |
| VASP | r2scan+rvv10 | 500 | Ta2V4 | 14.813 | 20 | −165.30993 |  | 0.0000 |
| VASP | r2scan+rvv10 (spin) | 500 | Ta2V4 | 14.813 | 20 | −165.30998 |  | 0.0000 |
| VASP | r2scan+rvv10 (spin) | 500 | Ta2V4 | 14.813 | 20 | −165.31018 |  | 0.0000 |
| VASP | r2scan+rvv10 (spin) | 500 | Ta2V4 | 14.813 | 40 | −165.30989 |  | 0.0000 |
| VASP | r2scan+rvv10 (spin) | 500 | Ta4V8 | 14.813 | 32 | −330.61939 |  | 0.0020 |
| VASP | r2scan+rvv10 (spin) | 500 | Ta2V4 | 14.813 | 22 | −165.30975 |  | 0.0000 |
| VASP | r2scan+rvv10 (spin) | 500 | Ta2V4 | 14.813 | 22 | −165.30979 |  | 0.0000 |
| VASP | r2scan+rvv10 (spin) | 600 | Ta2V4 | 14.813 | 29 | −165.37267 | −0.095 | 0.0000 |
| VASP | r2scan+rvv10 (spin) | 500 | Na4 | 37.219 | 10 | −13.22443 |  | 0.0000 |
| VASP | r2scan+rvv10 | 600 | Na4 | 37.002 | 14 | −13.13524 | −0.003 | 0.0000 |
| VASP | r2scan+rvv10 | 600 | Na4 | 37.002 | 72 | −13.11468 | 0.024 | 0.0000 |
| VASP | r2scan+rvv10 (spin) | 500 | Ta30 | 18.439 | 5 | −1521.45746 |  | 0.0846 |
| VASP | r2scan+rvv10 | 600 | Ta30 | 18.267 | 7 | −1521.84155 | −0.011 | 0.0128 |
| VASP | r2scan+rvv10 (spin) | 500 | Ta30 | 18.267 | 12 | −1521.55462 |  | 0.0530 |
| VASP | r2scan+rvv10 | 500 | Ta30 | 18.267 | 12 | −1521.55463 |  | 0.0527 |
| VASP | r2scan+rvv10 | 600 | Ta30 | 18.267 | 18 | −1521.74568 | −0.029 | 0.0365 |
